# Phonons of NbCrO4 in DFT: Eu3Nb4CrO16

Calculated with VASP (r²SCAN+rVV10) and phonopy.

## The displacements

| Run | Atom | Displacement (Å) | Energy above the undisplaced cell (meV) | Restoring force over displacement (eV/Å²) | Electronic steps |
| --- | --- | --- | --- | --- | --- |
| 1 | O 1 | 0.0000 0.0000 0.0200 | 3.10 | 13.222 | 26 |
| 2 | O 1 | −0.0176 0.0000 −0.0096 | 3.73 | 17.048 | 23 |
| 3 | O 1 | 0.0000 −0.0200 0.0000 | 3.41 | 13.190 | 25 |
| 4 | O 9 | 0.0000 0.0000 0.0200 | 2.94 | 14.368 | 23 |
| 5 | O 9 | −0.0176 0.0000 −0.0096 | 4.81 | 19.862 | 25 |
| 6 | O 9 | 0.0000 −0.0200 0.0000 | 3.03 | 14.760 | 23 |
| 7 | Cr 65 | 0.0000 −0.0153 0.0129 | 5.58 | 24.220 | 23 |
| 8 | Cr 65 | −0.0176 0.0000 −0.0096 | 4.40 | 19.832 | 26 |
| 9 | Nb 81 | 0.0000 −0.0153 0.0129 | 5.63 | 24.564 | 25 |
| 10 | Nb 81 | −0.0176 0.0000 −0.0096 | 5.80 | 26.840 | 25 |
| 11 | O 1 | 0.0000 0.0000 −0.0200 | 2.98 | 12.790 | 25 |
| 12 | O 1 | 0.0176 0.0000 0.0096 | 4.03 | 17.400 | 26 |
| 13 | O 1 | 0.0000 0.0200 0.0000 | 2.73 | 13.068 | 25 |
| 14 | O 9 | 0.0000 0.0000 −0.0200 | 3.57 | 13.859 | 25 |
| 15 | O 9 | 0.0176 0.0000 0.0096 | 4.00 | 19.870 | 25 |
| 16 | O 9 | 0.0000 0.0200 0.0000 | 3.75 | 14.807 | 25 |
| 17 | Cr 65 | 0.0000 0.0153 −0.0129 | 4.97 | 24.409 | 23 |
| 18 | Nb 81 | 0.0000 0.0153 −0.0129 | 4.99 | 24.195 | 26 |
| 19 | Cr 65 | 0.0176 0.0000 0.0096 | 4.40 | 19.840 | 25 |
| 20 | Nb 81 | 0.0176 0.0000 0.0096 | 5.80 | 26.835 | 25 |

## The run that the report quotes

```
DAV:  19    -0.131341632571E+04    0.18286E-02   -0.65958E-03 30888   0.267E-01    0.490E-01
DAV:  20    -0.131341649471E+04   -0.16899E-03   -0.15473E-03 32048   0.183E-01    0.120E-01
DAV:  21    -0.131341651847E+04   -0.23761E-04   -0.15271E-04 27912   0.344E-02    0.826E-02
DAV:  22    -0.131341654500E+04   -0.26531E-04   -0.66582E-05 23320   0.314E-02    0.292E-02
DAV:  23    -0.131341655274E+04   -0.77352E-05   -0.28415E-05 17904   0.200E-02    0.276E-02
DAV:  24    -0.131341654430E+04    0.84308E-05   -0.72893E-06 14616   0.171E-02    0.917E-03
DAV:  25    -0.131341654281E+04    0.14937E-05   -0.37958E-06 13720   0.129E-02
   1 F= -.13134165E+04 E0= -.13134165E+04  d E =-.935870E-50  mag=    47.9996
```

```
  FREE ENERGIE OF THE ION-ELECTRON SYSTEM (eV)
  ---------------------------------------------------
  free  energy   TOTEN  =     -1313.41654281 eV

  energy  without entropy=    -1313.41654281  energy(sigma->0) =    -1313.41654281
 POSITION                                       TOTAL-FORCE (eV/Angst)
 -----------------------------------------------------------------------------------
     -3.44390     -2.20265     -0.37960         0.002281      0.016830     -0.004859
     -7.92538     -2.20265     -0.37960        -0.011912      0.019482     -0.003912
     -3.44390     -2.20265      4.49565         0.014209      0.024846      0.018143
     -7.92538     -2.20265      4.49565        -0.017737      0.032714      0.010520
     -3.44390     -9.34260      6.93328        -0.003169     -0.018254      0.000506
     -7.92538     -9.34260     -2.81722        -0.006175     -0.018560     -0.000984
     -3.44390     -9.34260      2.05803        -0.004901     -0.018816     -0.003101
     -7.92538     -9.34260      2.05803        -0.011152     -0.017931     -0.006259
     -3.31803     -5.08161     -0.40559         0.031681     -0.025991      0.015835
     -7.79951     -5.08161     -0.40559         0.011159     -0.017990      0.018558
     -3.31803     -5.08161      4.46966         0.035933     -0.026331      0.040273
     -7.79951     -5.08161      4.46966        -0.087376      0.080905     -0.049027
     -3.31803     -6.46364      6.90729         0.033000      0.035048      0.027393
     -7.79951     -6.46364     -2.84321         0.010187      0.006726      0.026300
     -3.31803     -6.46364      2.03204         0.020166      0.022917      0.018533
     -7.79951     -6.46364      2.03204         0.000413      0.012608      0.008446
     -3.40418     -0.69102      6.90729         0.002697      0.003396      0.015096
     -7.88565     -0.69102     -2.84321        -0.025410      0.032556      0.032254
     -3.40418     -0.69102      2.03204        -0.009559      0.014199      0.013065
     -7.88565     -0.69102      2.03204        -0.023817      0.022399      0.016417
     -3.40418    -10.85423     -0.40559        -0.012795     -0.016543      0.016065
     -7.88565    -10.85423     -0.40559        -0.016552     -0.018773      0.019547
     -3.40418    -10.85423      4.46966        -0.013084     -0.017919      0.018491
     -7.88565    -10.85423      4.46966        -0.021652     -0.021738      0.013789
     -3.27831     -3.56997      6.93328         0.030980     -0.018930     -0.007022
     -7.75979     -3.56997     -2.81722        -0.005846     -0.020649      0.024937
     -3.27831     -3.56997      2.05803         0.013602     -0.016756     -0.009431
     -7.75979     -3.56997      2.05803        -0.016027     -0.014178     -0.015706
     -3.27831     -7.97527     -0.37960         0.017289      0.031451     -0.014627
     -7.75979     -7.97527     -0.37960         0.003219      0.018493      0.000226
     -3.27831     -7.97527      4.49565         0.007665      0.018954     -0.001900
     -7.75979     -7.97527      4.49565         0.002013      0.006341      0.001202
     -1.20316     -3.56997      5.25485        -0.017446     -0.016074      0.030197
     -5.68464     -3.56997      5.25485         0.019267     -0.017774     -0.002185
     -1.20316     -3.56997      0.37960        -0.026898     -0.023024     -0.011706
     -5.68464     -3.56997      0.37960         0.002131     -0.019872     -0.004571
     -1.20316     -7.97527      7.69247        -0.009573      0.030197      0.006110
     -5.68464     -7.97527     -2.05803        -0.003915      0.017627      0.002984
     -1.20316     -7.97527      2.81722        -0.008341      0.018059      0.005138
     -5.68464     -7.97527      2.81722         0.005793      0.005057     -0.009770
     -1.07730     -0.69102      5.28084         0.004881      0.004415     -0.003275
     -5.55877     -0.69102      5.28084         0.032860      0.033562     -0.020347
     -1.07730     -0.69102      0.40559         0.006524      0.014660     -0.019147
     -5.55877     -0.69102      0.40559         0.020760      0.022970     -0.022352
     -1.07730    -10.85423      7.71846         0.008593     -0.015401     -0.021631
     -5.55877    -10.85423     -2.03204         0.017105     -0.019131     -0.016971
     -1.07730    -10.85423      2.84321         0.013722     -0.018353     -0.015875
     -5.55877    -10.85423      2.84321         0.017468     -0.020533     -0.019520
     -1.16344     -5.08161      7.71846        -0.128852     -0.135636     -0.094330
     -5.64492     -5.08161     -2.03204         0.004776     -0.011524      0.002190
     -1.16344     -5.08161      2.84321        -0.019914     -0.019792     -0.019243
     -5.64492     -5.08161      2.84321         0.000587     -0.011711     -0.021861
     -1.16344     -6.46364      5.28084        -0.020968      0.031187     -0.011489
     -5.64492     -6.46364      5.28084         0.001765      0.002921     -0.010448
     -1.16344     -6.46364      0.40559        -0.030661      0.025296     -0.029523
     -5.64492     -6.46364      0.40559        -0.010848      0.014805     -0.019307
     -1.03757     -9.34260      5.25485         0.006878     -0.018127      0.003849
     -5.51905     -9.34260      5.25485         0.009856     -0.018433      0.005357
     -1.03757     -9.34260      0.37960         0.001913     -0.018751     -0.001420
     -5.51905     -9.34260      0.37960         0.008174     -0.017979      0.001778
     -1.03757     -2.20265      7.69247        -0.007310      0.008430      0.013443
     -5.51905     -2.20265     -2.05803         0.027212      0.011838      0.022892
     -1.03757     -2.20265      2.81722         0.001269      0.017304      0.001162
     -5.51905     -2.20265      2.81722         0.015472      0.019844      0.000179
      0.00000     -0.76695      8.53169         0.063414      0.021081      0.046895
     -4.48147     -0.76695     -1.21881        -0.011303      0.021150      0.002224
      0.00000     -0.76695      3.65644         0.010628      0.020953     -0.010566
     -4.48147     -0.76695      3.65644        -0.011235      0.020599      0.002179
      0.00000    -10.77830      6.09406         0.006105     -0.015807      0.000992
     -4.48147    -10.77830      6.09406        -0.008151     -0.020987     -0.004442
      0.00000    -10.77830      1.21881         0.005873     -0.026069      0.000993
     -4.48147    -10.77830      1.21881        -0.002430     -0.021025      0.001571
     -2.24074     -5.00567      6.09406        -0.052041     -0.036919     -0.076413
     -6.72221     -5.00567     -3.65644        -0.051521     -0.004672     -0.075757
     -2.24074     -5.00567      1.21881        -0.003759     -0.030725      0.015703
     -6.72221     -5.00567      1.21881        -0.004088     -0.010505      0.015898
     -2.24074     -6.53957     -1.21881        -0.037284     -0.040883      0.027106
     -6.72221     -6.53957     -1.21881        -0.002140      0.023107     -0.005350
     -2.24074     -6.53957      3.65644        -0.002073      0.018320     -0.005397
     -6.72221     -6.53957      3.65644        -0.037400      0.081870      0.027165
     -0.01757     -3.80266      8.52213         0.474279      0.032942      0.251478
     -4.48147     -3.80266     -1.21881        -0.056464      0.022271      0.002664
      0.00000     -3.80266      3.65644         0.035751      0.019162     -0.036007
     -4.48147     -3.80266      3.65644        -0.056197      0.016160      0.002274
      0.00000     -7.74259      6.09406         0.021816     -0.029728     -0.003004
     -4.48147     -7.74259      6.09406        -0.024303     -0.019216     -0.014558
      0.00000     -7.74259      1.21881         0.021780     -0.008662     -0.003133
     -4.48147     -7.74259      1.21881        -0.017600     -0.019133      0.014791
     -2.24074     -9.57528     -1.21881         0.001075      0.010637      0.002759
     -6.72221     -9.57528     -1.21881        -0.001012      0.019538     -0.003018
     -2.24074     -9.57528      3.65644        -0.000984      0.020395     -0.003059
     -6.72221     -9.57528      3.65644         0.001063      0.029461      0.002694
     -2.24074     -1.96997      6.09406        -0.069902      0.011289     -0.091771
     -6.72221     -1.96997     -3.65644        -0.069247     -0.050569     -0.090948
     -2.24074     -1.96997      1.21881        -0.006918      0.002298      0.023329
     -6.72221     -1.96997      1.21881        -0.007342     -0.042897      0.023633
 -----------------------------------------------------------------------------------
    total drift:                               -0.000505      0.000402     -0.000298
```

## Frequencies at the wave vectors that the supercell holds, in THz

(0.500, 0.000, 0.000): 3.28 3.28 3.83 3.83 4.57 4.57 4.64 4.64 5.57 5.57 6.10 6.10 7.06 7.06 7.40 7.40 7.67 7.67 8.45 8.45 8.64 8.64 9.14 9.14 9.78 9.78 9.89 9.89 10.54 10.54 10.55 10.55 10.83 10.83 11.82 11.82 12.24 12.24 12.26 12.26 13.11 13.11 13.39 13.39 13.48 13.48 13.76 13.76 14.14 14.14 14.14 14.14 14.50 14.50 15.10 15.10 15.89 15.89 16.43 16.43 17.00 17.00 17.88 17.88 18.85 18.85 22.58 22.58 23.64 23.64 24.11 24.11

(0.250, 0.500, 0.000): 3.45 3.45 3.79 3.79 4.39 4.39 5.08 5.08 5.26 5.26 5.98 5.98 6.62 6.62 7.10 7.10 7.60 7.60 8.46 8.46 8.86 8.86 9.03 9.03 9.66 9.66 10.12 10.12 10.45 10.45 11.18 11.18 11.25 11.25 11.74 11.74 11.94 11.94 12.27 12.27 12.80 12.80 13.15 13.15 13.27 13.27 13.60 13.60 14.02 14.02 14.29 14.29 14.82 14.82 15.09 15.09 15.47 15.47 15.66 15.66 16.63 16.63 18.00 18.00 20.47 20.47 21.27 21.27 23.54 23.54 23.86 23.86

Further known sources of error: the phonons' missing dipole–dipole term.
